# A shear to the peak of the stress for S3: RbCu2BO3

Its self-consistent runs, the preliminary ones and those for corrections included. Energies and band edges depend on the cutoff and k-points, and different programs and functionals share no zero. A gap that is reported also takes in k-points off these meshes
| Program | Functional | Cutoff (eV) | Cell | Å³/atom | k-points | Energy (eV) | Band edges on its mesh (eV) | Pressure (GPa) | Largest force (eV/Å) |
| --- | --- | --- | --- | --- | --- | --- | --- | --- | --- |
| Our DFT code | r2scan+rvv10 | 500 | Rb4Cu8B4O12 | 15.980 | 10 | −73603.62372 | 6.2596 8.1113 | −0.002 | 0.0052 |
| Our DFT code | r2scan+rvv10 | 500 | Rb4Cu8B4O12 | 15.980 | 24 | −73603.62391 | 6.2596 8.1113 | −0.002 | 0.0052 |
| Our DFT code | r2scan+rvv10 | 500 | Rb4Cu8B4O12 | 15.980 | 16 | −73603.62278 | 6.2593 8.1113 | 0.008 | 0.0022 |
| Our DFT code | r2scan+rvv10 | 500 | Rb4Cu8B4O12 | 16.140 | 16 | −73603.61236 | 6.1265 7.9919 | −0.508 | 0.0019 |
| Our DFT code | r2scan+rvv10 | 500 | Rb4Cu8B4O12 | 16.140 | 16 | −73603.60756 | 6.1083 7.9872 | −0.632 | 0.0006 |
| Our DFT code | r2scan+rvv10 | 500 | Rb4Cu8B4O12 | 16.140 | 16 | −73603.61878 | 6.1617 7.9999 | −0.219 | 0.0010 |
| Our DFT code | r2scan+rvv10 | 500 | Rb4Cu8B4O12 | 15.979 | 16 | −73603.62284 | 6.2588 8.1116 | −0.001 | 0.0017 |
| Our DFT code | r2scan+rvv10 | 500 | Rb4Cu8B4O12 | 15.977 | 16 | −73603.60478 | 6.2512 8.1102 | −0.066 | 0.0015 |
| Our DFT code | r2scan+rvv10 | 500 | Rb4Cu8B4O12 | 15.973 | 16 | −73603.60529 | 6.2598 8.1148 | −0.002 | 0.0013 |
| Our DFT code | r2scan+rvv10 | 500 | Rb4Cu8B4O12 | 15.965 | 16 | −73603.54427 | 6.2522 8.1110 | −0.083 | 0.0019 |
| Our DFT code | r2scan+rvv10 | 500 | Rb4Cu8B4O12 | 15.954 | 16 | −73603.54435 | 6.2670 8.1214 | −0.000 | 0.0015 |
| Our DFT code | r2scan+rvv10 | 500 | Rb4Cu8B4O12 | 15.934 | 16 | −73603.42948 | 6.2693 8.1183 | −0.069 | 0.0020 |
| Our DFT code | r2scan+rvv10 | 500 | Rb4Cu8B4O12 | 15.941 | 16 | −73603.42983 | 6.2744 8.1163 | −0.003 | 0.0022 |
| Our DFT code | r2scan+rvv10 | 500 | Rb4Cu8B4O12 | 15.942 | 16 | −73603.42985 | 6.2744 8.1160 | 0.001 | 0.0013 |
| Our DFT code | r2scan+rvv10 | 500 | Rb4Cu8B4O12 | 15.930 | 16 | −73603.25353 | 6.2776 8.1076 | −0.008 | 0.0012 |
| Our DFT code | r2scan+rvv10 | 500 | Rb4Cu8B4O12 | 15.967 | 16 | −73603.25302 | 6.2632 8.0841 | −0.003 | 0.0006 |
| Our DFT code | r2scan+rvv10 | 500 | Rb4Cu8B4O12 | 15.967 | 16 | −73603.25369 | 6.2627 8.0848 | −0.000 | 0.0013 |
| Our DFT code | r2scan+rvv10 | 500 | Rb4Cu8B4O12 | 15.990 | 16 | −73603.01447 | 6.2478 8.0564 | 0.035 | 0.0013 |
| Our DFT code | r2scan+rvv10 | 500 | Rb4Cu8B4O12 | 16.041 | 16 | −73603.01430 | 6.2217 8.0234 | 0.012 | 0.0018 |
| Our DFT code | r2scan+rvv10 | 500 | Rb4Cu8B4O12 | 16.047 | 16 | −73603.01470 | 6.2171 8.0193 | 0.002 | 0.0015 |
| Our DFT code | r2scan+rvv10 | 500 | Rb4Cu8B4O12 | 16.125 | 16 | −73602.71985 | 6.1706 7.9595 | 0.085 | 0.0019 |
| Our DFT code | r2scan+rvv10 | 500 | Rb4Cu8B4O12 | 16.185 | 16 | −73602.72041 | 6.1342 7.9201 | 0.038 | 0.0012 |
| Our DFT code | r2scan+rvv10 | 500 | Rb4Cu8B4O12 | 16.221 | 16 | −73602.72091 | 6.1110 7.8967 | 0.002 | 0.0018 |
| Our DFT code | r2scan+rvv10 | 500 | Rb4Cu8B4O12 | 16.390 | 16 | −73602.38477 | 6.0139 7.7796 | 0.090 | 0.0007 |
| Our DFT code | r2scan+rvv10 | 500 | Rb4Cu8B4O12 | 16.473 | 16 | −73602.38571 | 5.9611 7.7257 | 0.027 | 0.0015 |
| Our DFT code | r2scan+rvv10 | 500 | Rb4Cu8B4O12 | 16.505 | 16 | −73602.38562 | 5.9411 7.7059 | 0.005 | 0.0020 |
| Our DFT code | r2scan+rvv10 | 500 | Rb4Cu8B4O12 | 16.783 | 16 | −73602.02154 | 5.8084 7.5247 | 0.095 | 0.0018 |
| Our DFT code | r2scan+rvv10 | 500 | Rb4Cu8B4O12 | 16.896 | 16 | −73602.02610 | 5.7372 7.4569 | 0.018 | 0.0020 |
| Our DFT code | r2scan+rvv10 | 500 | Rb4Cu8B4O12 | 16.963 | 16 | −73602.02430 | 5.6990 7.4174 | 0.011 | 0.0023 |
| Our DFT code | r2scan+rvv10 | 500 | Rb4Cu8B4O12 | 17.418 | 16 | −73601.67203 | 5.4844 7.1548 | 0.218 | 0.0011 |
| Our DFT code | r2scan+rvv10 | 500 | Rb4Cu8B4O12 | 17.990 | 16 | −73601.69761 | 5.1702 6.8514 | 0.100 | 0.0020 |
| Our DFT code | r2scan+rvv10 | 500 | Rb4Cu8B4O12 | 18.530 | 16 | −73601.69091 | 4.9194 6.5727 | −0.211 | 0.0020 |
| Our DFT code | r2scan+rvv10 | 500 | Rb4Cu8B4O12 | 18.264 | 16 | −73601.70356 | 5.0468 6.7106 | −0.044 | 0.0011 |
| Our DFT code | r2scan+rvv10 | 500 | Rb4Cu8B4O12 | 18.189 | 16 | −73601.70411 | 5.0816 6.7496 | 0.009 | 0.0011 |
| Our DFT code | r2scan+rvv10 | 500 | Rb4Cu8B4O12 | 16.734 | 16 | −73602.20725 | 5.8065 7.5580 | −0.018 | 0.0016 |
| Our DFT code | r2scan+rvv10 | 500 | Rb4Cu8B4O12 | 17.576 | 16 | −73601.85465 | 5.3662 7.0761 | 0.146 | 0.0009 |
| Our DFT code | r2scan+rvv10 | 500 | Rb4Cu8B4O12 | 18.148 | 16 | −73601.85889 | 5.0852 6.7765 | −0.203 | 0.0020 |
| Our DFT code | r2scan+rvv10 | 500 | Rb4Cu8B4O12 | 17.846 | 16 | −73601.86143 | 5.2199 6.9350 | 0.100 | 0.0017 |
| Our DFT code | r2scan+rvv10 | 500 | Rb4Cu8B4O12 | 17.968 | 16 | −73601.86153 | 5.1685 6.8712 | −0.005 | 0.0023 |
| Our DFT code | r2scan+rvv10 | 500 | Rb4Cu8B4O12 | 17.465 | 16 | −73601.93581 | 5.4175 7.1379 | 0.116 | 0.0016 |
| Our DFT code | r2scan+rvv10 | 500 | Rb4Cu8B4O12 | 17.911 | 16 | −73601.94662 | 5.1794 6.9013 | −0.066 | 0.0021 |
| Our DFT code | r2scan+rvv10 | 500 | Rb4Cu8B4O12 | 17.879 | 16 | −73601.94515 | 5.1990 6.9186 | −0.009 | 0.0011 |
| Our DFT code | r2scan+rvv10 | 500 | Rb4Cu8B4O12 | 17.931 | 16 | −73601.94117 | 5.1861 6.8930 | −0.022 | 0.0020 |
| Our DFT code | r2scan+rvv10 | 500 | Rb4Cu8B4O12 | 17.886 | 16 | −73601.94420 | 5.1995 6.9152 | −0.004 | 0.0016 |
